# Phonons of HgI in DFT: RbMg2Tl4HgI10

Calculated with VASP (r²SCAN+rVV10) and phonopy.

## The displacements

| Run | Atom | Displacement (Å) | Energy above the undisplaced cell (meV) | Restoring force over displacement (eV/Å²) | Electronic steps |
| --- | --- | --- | --- | --- | --- |
| 1 | Hg 1 | −0.0123 0.0123 0.0098 | 0.73 | 3.868 | 9 |
| 2 | I 19 | −0.0123 0.0123 0.0098 | 0.29 | 2.769 | 10 |
| 3 | Hg 1 | 0.0123 −0.0123 −0.0098 | 0.81 | 3.872 | 10 |
| 4 | I 19 | 0.0123 −0.0123 −0.0098 | 0.81 | 2.743 | 10 |

## The run that the report quotes

```
DAV:   3    -0.132498074584E+04   -0.46373E-02   -0.83140E-02  4912   0.965E-01    0.150E+00
DAV:   4    -0.132498074555E+04    0.29001E-06   -0.10275E-02  4848   0.584E-01    0.714E-01
DAV:   5    -0.132498086108E+04   -0.11553E-03   -0.24824E-03  4424   0.158E-01    0.167E-01
DAV:   6    -0.132498081833E+04    0.42753E-04   -0.31591E-04  4848   0.968E-02    0.897E-02
DAV:   7    -0.132498082104E+04   -0.27101E-05   -0.42211E-05  4216   0.172E-02    0.440E-02
DAV:   8    -0.132498083106E+04   -0.10024E-04   -0.17307E-05  3600   0.135E-02    0.195E-02
DAV:   9    -0.132498083177E+04   -0.70404E-06   -0.15731E-06  2248   0.605E-03
   1 F= -.13249808E+04 E0= -.13249808E+04  d E =-.793019E-69
```

```
  FREE ENERGIE OF THE ION-ELECTRON SYSTEM (eV)
  ---------------------------------------------------
  free  energy   TOTEN  =     -1324.98083177 eV

  energy  without entropy=    -1324.98083177  energy(sigma->0) =    -1324.98083177
 POSITION                                       TOTAL-FORCE (eV/Angst)
 -----------------------------------------------------------------------------------
      0.00000     -0.00000      7.68312        -0.002854      0.002854      0.071583
     -4.91411     -0.00000      7.68312         0.000225      0.000307      0.026742
     -9.82822     -0.00000     19.43418         0.000526      0.000296      0.026463
     -7.37117     -2.45706     13.55865        -0.000307     -0.000225      0.026742
     -4.91411      4.91411      7.68312        -0.000881      0.000881      0.025498
     -2.45705     -2.45706     13.55865         0.000446      0.000262      0.026087
     -7.37117      2.45705     13.55865        -0.000296     -0.000526      0.026463
     -4.91411     -4.91411      7.68312        -0.000262     -0.000446      0.026087
     -2.45705      2.45705     13.55865        -0.000222      0.000222      0.026725
     -2.45705      2.45705      9.94348        -0.000694      0.000694     -0.024214
     -7.37117      2.45705      9.94348         0.000242      0.000078     -0.026440
     -4.91411     -4.91411      4.06795        -0.000955     -0.000204     -0.026396
     -9.82822     -0.00000     15.81901        -0.000078     -0.000242     -0.026440
      0.00000     -0.00000      4.06795         0.001457     -0.001457     -0.031786
     -4.91411     -0.00000      4.06795         0.000024     -0.000239     -0.026755
     -2.45705     -2.45706      9.94348         0.000204      0.000955     -0.026396
     -7.37117     -2.45706      9.94348         0.000239     -0.000024     -0.026755
     -4.91411      4.91411      4.06795        -0.001698      0.001698     -0.028555
     -0.01232      0.01232     10.45501         0.010150     -0.010150     -0.128723
     -4.91411     -0.00000     10.44519        -0.001183     -0.001149      0.002944
     -9.82822     -0.00000     10.44519        -0.001349     -0.001107      0.002724
     -7.37117     -2.45706     16.32072         0.001149      0.001183      0.002944
     -4.91411      4.91411     10.44519        -0.001271      0.001271      0.004698
     -2.45706     -2.45706      4.56966        -0.000403     -0.000335      0.003773
     -7.37117      2.45705     16.32072         0.001107      0.001349      0.002724
     -4.91411     -4.91411     10.44519         0.000335      0.000403      0.003773
     -2.45706      2.45706      4.56966        -0.001960      0.001960      0.002866
     -2.45705      2.45705      7.18141         0.002380     -0.002380     -0.007259
     -7.37117      2.45705      7.18141        -0.000449     -0.000609     -0.003504
     -4.91411     -4.91411     13.05694        -0.001596     -0.001913     -0.002826
     -9.82822     -0.00000     13.05694         0.000609      0.000449     -0.003504
      0.00000     -0.00000      1.30588        -0.002811      0.002811      0.087217
     -4.91411     -0.00000     13.05694        -0.000118      0.000461     -0.002586
     -2.45705     -2.45706      7.18141         0.001913      0.001596     -0.002826
     -7.37117     -2.45706      7.18141        -0.000461      0.000118     -0.002586
     -4.91411      4.91411     13.05694        -0.001157      0.001157      0.001500
 -----------------------------------------------------------------------------------
    total drift:                                0.000163     -0.000165      0.000463
```

## Frequencies at the wave vectors that the supercell holds, in THz

(−0.333, 0.333, 0.000): 0.09 0.77 0.93 0.94 1.08 1.10 1.53 2.12 2.30 3.26 3.75 5.57

(−0.333, 0.000, −0.333): 0.71 0.96 1.00 1.02 1.07 1.53 1.82 1.99 2.04 3.23 3.94 5.61

Further known sources of error: the phonons' missing dipole–dipole term.
